# A search for the first reaction for S2: LiAgH2O2

Its self-consistent runs, the preliminary ones and those for corrections included. Energies and band edges depend on the cutoff and k-points, and different programs and functionals share no zero
| Program | Functional | Cutoff (eV) | Cell | Å³/atom | k-points | Energy (eV) | Pressure (GPa) | Largest force (eV/Å) |
| --- | --- | --- | --- | --- | --- | --- | --- | --- |
| VASP | r2scan+rvv10 (spin) | 500 | Li2Ag6O4 | 13.992 | 11 | −151.79328 |  | 0.0220 |
| VASP | r2scan+rvv10 | 600 | Li2Ag6O4 | 13.741 | 8 | −151.91160 | 0.011 | 0.0029 |
| VASP | r2scan+rvv10 | 600 | Li2Ag6O4 | 13.741 | 30 | −151.91803 | −0.117 | 0.0123 |
| VASP | r2scan+rvv10 (spin) | 500 | Li2H6O4 | 7.733 | 30 | −68.22255 |  | 0.1504 |
| VASP | r2scan+rvv10 | 600 | Li2H6O4 | 7.329 | 22 | −68.28699 | 0.141 | 0.0327 |
| VASP | r2scan+rvv10 | 600 | Li2H6O4 | 7.329 | 132 | −68.28717 | −0.050 | 0.0341 |
| VASP | r2scan+rvv10 (spin) | 500 | Ag4O4 | 13.552 | 18 | −99.57934 |  | 0.1103 |
| VASP | r2scan+rvv10 | 600 | Ag4O4 | 13.213 | 18 | −99.66034 | 0.028 | 0.0141 |
| VASP | r2scan+rvv10 | 600 | Ag4O4 | 13.213 | 82 | −99.67556 | 0.003 | 0.0161 |
| VASP | r2scan+rvv10 | 600 | Ag4O4 | 13.213 | 56 | −99.67621 | −0.004 | 0.0181 |
| VASP | r2scan+rvv10 (spin) | 500 | Li2H2O2 | 8.677 | 24 | −36.40475 |  | 0.0929 |
| VASP | r2scan+rvv10 | 600 | Li2H2O2 | 8.540 | 18 | −36.43563 | 0.026 | 0.0315 |
| VASP | r2scan+rvv10 | 600 | Li2H2O2 | 8.540 | 75 | −36.43565 | −0.125 | 0.0320 |
